# The removal of an element for S32: TlAgAs3AuO9

Its self-consistent runs, the preliminary ones and those for corrections included. Energies and band edges depend on the cutoff and k-points, and different programs and functionals share no zero
| Program | Functional | Cutoff (eV) | Cell | Å³/atom | k-points | Energy (eV) | Pressure (GPa) | Largest force (eV/Å) |
| --- | --- | --- | --- | --- | --- | --- | --- | --- |
| VASP | r2scan+rvv10 (spin) | 500 | Tl2Au2As6O18 | 12.989 | 8 | −423.66183 |  | 0.3463 |
| VASP | r2scan+rvv10 (spin) | 600 | Tl2Au2As6O18 | 12.799 | 20 | −423.73034 | 0.003 | 0.0055 |
| VASP | r2scan+rvv10 (spin) | 500 | Tl2Au2As6O18 | 13.867 | 8 | −422.33594 |  | 2.4460 |
| VASP | r2scan+rvv10 | 600 | Tl2Au2As6O18 | 12.749 | 9 | −423.69918 | −0.016 | 0.0145 |
| VASP | r2scan+rvv10 | 600 | Tl2Au2As6O18 | 12.774 | 9 | −423.70025 | 0.013 | 0.0048 |
| VASP | r2scan+rvv10 | 500 | Tl2Au2As6O18 | 12.799 | 14 | −423.70316 |  | 0.0519 |
| VASP | r2scan+rvv10 (spin) | 500 | Tl2Au2As6O18 | 12.799 | 14 | −423.70316 |  | 0.0566 |
| VASP | r2scan+rvv10 (spin) | 500 | Tl2Au2As6O18 | 12.799 | 14 | −423.71952 |  | 0.0282 |
| VASP | r2scan+rvv10 (spin) | 500 | Tl2Au2As6O18 | 12.799 | 14 | −423.70315 |  | 0.0543 |
| VASP | r2scan+rvv10 (spin) | 600 | Tl2Au2As6O18 | 12.799 | 37 | −423.69987 | −0.062 | 0.0603 |
| VASP | r2scan+rvv10 (spin) | 600 | Tl2Au2As6O18 | 12.799 | 37 | −423.72462 | −0.028 | 0.0072 |
| VASP | r2scan+rvv10 | 600 | Tl2Au2As6O18 | 12.799 | 37 | −423.69987 | −0.067 | 0.0599 |
| VASP | r2scan+rvv10 (spin) | 500 | As8O20 | 12.287 | 9 | −264.60249 |  | 0.0824 |
| VASP | r2scan+rvv10 | 600 | As8O20 | 12.138 | 6 | −264.63258 | −0.054 | 0.0322 |
| VASP | r2scan+rvv10 | 600 | As8O20 | 12.138 | 18 | −264.64078 | −0.045 | 0.0331 |
| VASP | r2scan+rvv10 (spin) | 500 | As2Au2O8 | 15.343 | 12 | −183.27200 |  | 0.0727 |
| VASP | r2scan+rvv10 | 600 | As2Au2O8 | 14.547 | 8 | −183.32303 | 0.061 | 0.0278 |
| VASP | r2scan+rvv10 | 600 | As2Au2O8 | 14.491 | 8 | −183.32372 | 0.051 | 0.0083 |
| VASP | r2scan+rvv10 | 600 | As2Au2O8 | 14.491 | 34 | −183.32365 | 0.017 | 0.0081 |
| VASP | r2scan+rvv10 (spin) | 500 | As4O12Tl2 | 12.774 | 8 | −254.77823 |  | 0.0835 |
| VASP | r2scan+rvv10 | 600 | As4O12Tl2 | 12.585 | 8 | −254.80354 | −0.042 | 0.0147 |
| VASP | r2scan+rvv10 | 600 | As4O12Tl2 | 12.585 | 17 | −254.80524 | −0.008 | 0.0312 |
| VASP | r2scan+rvv10 (spin) | 600 | Tl2Au2As6O18 | 12.799 | 37 | −423.69984 | 0.047 | 0.0605 |
